# A search for the voltage window for S9: Rb3Er2Cl3O12

Its self-consistent runs, the preliminary ones and those for corrections included. Energies and band edges depend on the cutoff and k-points, and different programs and functionals share no zero
| Program | Functional | Cutoff (eV) | Cell | Å³/atom | k-points | Energy (eV) | Pressure (GPa) | Largest force (eV/Å) |
| --- | --- | --- | --- | --- | --- | --- | --- | --- |
| VASP | r2scan+rvv10 (spin) | 500 | Rb1Cl1 | 30.487 | 10 | −26.13066 |  | 0.0000 |
| VASP | r2scan+rvv10 | 600 | Rb1Cl1 | 29.433 | 8 | −26.13738 | 0.025 | 0.0000 |
| VASP | r2scan+rvv10 | 600 | Rb1Cl1 | 29.433 | 28 | −26.13756 | 0.069 | 0.0000 |
| VASP | r2scan+rvv10 (spin) | 500 | Rb4Cl4O16 | 16.936 | 6 | −197.04025 |  | 0.1955 |
| VASP | r2scan+rvv10 | 600 | Rb4Cl4O16 | 15.937 | 6 | −197.30579 | −0.002 | 0.0262 |
| VASP | r2scan+rvv10 | 600 | Rb4Cl4O16 | 15.937 | 18 | −197.30600 | −0.077 | 0.0265 |
| VASP | r2scan+rvv10 (spin) | 500 | O8 | 12.975 | 12 | −45.84282 |  | 0.6843 |
| VASP | r2scan+rvv10 (spin) | 600 | O8 | 16.454 | 12 | −46.56325 | 0.070 | 0.0352 |
| VASP | r2scan+rvv10 (spin) | 600 | O8 | 16.393 | 9 | −46.56359 | 0.007 | 0.0042 |
| VASP | r2scan+rvv10 | 500 | O8 | 16.393 | 9 | −40.87265 |  | 0.2181 |
| VASP | r2scan+rvv10 (spin) | 500 | O8 | 16.393 | 9 | −46.54343 |  | 0.1065 |
| VASP | r2scan+rvv10 (spin) | 500 | O8 | 16.393 | 9 | −46.54144 |  | 0.0978 |
| VASP | r2scan+rvv10 (spin) | 500 | O16 | 16.393 | 9 | −93.06973 |  | 0.0946 |
| VASP | r2scan+rvv10 (spin) | 500 | O16 | 16.393 | 10 | −93.08538 |  | 0.0902 |
| VASP | r2scan+rvv10 (spin) | 600 | O8 | 16.393 | 26 | −46.56325 | −0.108 | 0.0045 |
| VASP | r2scan+rvv10 (spin) | 500 | O8 | 12.975 | 24 | −45.84319 |  | 0.6848 |
| VASP | r2scan+rvv10 (spin) | 500 | O8 | 12.975 | 24 | −46.15198 |  | 0.6853 |
| VASP | r2scan+rvv10 (spin) | 500 | O16 | 12.975 | 22 | −92.15458 |  | 0.7489 |
| VASP | r2scan+rvv10 (spin) | 500 | Rb1Cl1 | 36.084 | 8 | −26.12473 |  | 0.0000 |
| VASP | r2scan+rvv10 | 600 | Rb1Cl1 | 35.163 | 8 | −26.12952 | 0.007 | 0.0000 |
| VASP | r2scan+rvv10 | 600 | Rb1Cl1 | 35.163 | 20 | −26.12961 | 0.046 | 0.0000 |
| VASP | r2scan+rvv10 (spin) | 500 | Li4O4 | 7.877 | 14 | −51.85149 |  | 0.0747 |
| VASP | r2scan+rvv10 | 600 | Li4O4 | 7.894 | 10 | −51.87049 | −0.005 | 0.0006 |
| VASP | r2scan+rvv10 | 600 | Li4O4 | 7.894 | 42 | −51.87092 | −0.005 | 0.0011 |
| VASP | r2scan+rvv10 (spin, 4f in the core) | 500 | Li4Er4O8 | 12.066 | 12 | −249.40823 |  | 0.0927 |
| VASP | r2scan+rvv10 (4f in the core) | 600 | Li4Er4O8 | 11.869 | 8 | −249.43094 | 0.142 | 0.0050 |
| VASP | r2scan+rvv10 (4f in the core) | 600 | Li4Er4O8 | 11.869 | 30 | −249.43210 | 0.121 | 0.0048 |
